# The study of a defect in HSE06 for F1-1: Sc2SnI8

Its self-consistent runs, the preliminary ones and those for corrections included. Energies and band edges depend on the cutoff and k-points, and different programs and functionals share no zero. A gap that is reported also takes in k-points off these meshes
| Program | Functional | Cutoff (eV) | Cell | Å³/atom | k-points | Energy (eV) | Band edges on its mesh (eV) | Pressure (GPa) | Largest force (eV/Å) |
| --- | --- | --- | --- | --- | --- | --- | --- | --- | --- |
| Our DFT code | r2scan+rvv10 | 500 | Sc4Sn2I16 | 39.310 | 7 | −141073.82599 | 5.0573 7.0367 | −0.144 | 0.0240 |
| Our DFT code | r2scan+rvv10 | 500 | Sc4Sn2I16 | 38.980 | 7 | −141073.82930 | 5.1714 7.1341 | −0.000 | 0.0018 |
| Our DFT code | r2scan+rvv10 | 500 | Sc4Sn2I16 | 38.980 | 31 | −141073.82875 | 5.2318 7.1225 | 0.000 | 0.0019 |
| Our DFT code | r2scan (the frozen core as stored) | 500 | Sc4Sn2I16 | 38.980 | 7 | −141114.26527 | 5.1838 7.1536 | 0.711 | 0.0200 |
| Our DFT code | r2scan (the frozen core as stored) | 500 | Sc4Sn2I16 | 38.980 | 31 | −141114.26474 | 5.2425 7.1428 | 0.712 | 0.0203 |
| Our DFT code | r2scan (the frozen core as stored) | 500 | Sc4Sn2I16 | 38.980 | 31 | −141114.26474 | 5.2425 7.1428 |  |  |
| Our DFT code | hse06 (the frozen core as stored) | 500 | Sc4Sn2I16 | 38.980 | 4 | −140906.86086 | 4.9493 7.5834 |  |  |
| Our DFT code | r2scan (the frozen core as stored) | 500 | Sc4Sn2I16 | 38.980 | 14 | −141114.26469 | 5.2011 7.1366 | 0.712 | 0.0202 |
| VASP | r2scan | 330 | Sc4Sn2I16 | 38.980 | 14 | −514.06232 |  | 0.692 | 0.0074 |
| VASP | r2scan+rvv10 | 330 | Sc4Sn2I16 | 38.980 | 14 | −508.55625 |  | 0.089 | 0.0394 |
| Our DFT code | r2scan | 500 | Sc4Sn2I16 | 38.980 | 7 | −141114.27891 | 5.1847 7.1536 | 0.713 | 0.0194 |
| Our DFT code | r2scan | 500 | Sc4Sn2I16 | 38.980 | 31 | −141114.27837 | 5.2434 7.1428 | 0.713 | 0.0197 |
| Our DFT code | r2scan | 500 | Sc4Sn2I16 | 38.980 | 7 | −141114.27891 | 5.1847 7.1536 |  |  |
| Our DFT code | r2scan | 500 | Sc4Sn2I16 | 38.980 | 13 | −141114.27851 | 5.2255 7.1435 |  |  |

Its other runs
| Program | Run | Functional | Cutoff or basis | Atoms | k-mesh | Charge | Energy (eV) | Levels round the gap (eV) |
| --- | --- | --- | --- | --- | --- | --- | --- | --- |
| VASP | supercell | pbesol | 300 eV | 66 | one point |  | −257.62113 | 2.240 2.456 4.191 4.220 |
| VASP | supercell | pbesol | 300 eV | 66 | one point | +1 | −265.83555 | 2.217 2.385 4.047 4.069 |
| VASP | supercell | pbesol | 300 eV | 66 | one point | -1 | −257.47510 | 2.384 4.255 4.287 4.300 |
| VASP | supercell | pbesol | 300 eV | 66 | one point | -1 | −257.47093 | 2.386 4.253 4.285 4.299 |
| VASP | supercell | pbesol | 300 eV | 66 | one point | -1 | −257.47632 | 2.385 4.254 4.287 4.300 |
| VASP | supercell | pbesol | 300 eV | 66 | one point | -1 | −257.46774 | 2.383 4.259 4.289 4.301 |
| VASP | supercell | pbesol | 300 eV | 66 | one point | -1 | −257.47501 | 2.384 4.256 4.287 4.301 |
| VASP | supercell | pbesol | 300 eV | 66 | one point |  | −261.75370 | 2.385 4.107 4.185 4.206; 2.218 2.388 4.218 4.243 |
| VASP | supercell | pbesol | 300 eV | 66 | one point |  | −261.75372 | 2.384 4.110 4.188 4.208; 2.217 2.386 4.219 4.245 |
| VASP | supercell | r2scan+rvv10 | 330 eV | 66 | one point |  | −1525.67635 | 2.334 2.556 4.497 4.521 |
| VASP | supercell | r2scan+rvv10 | 330 eV | 66 | one point | +1 | −1518.93948 | 2.280 2.467 4.320 4.342 |
| VASP | supercell | r2scan+rvv10 | 330 eV | 66 | one point | -1 | −1510.01590 | 2.456 4.541 4.575 4.595 |
| VASP | supercell | r2scan+rvv10 | 330 eV | 66 | one point |  | −1514.63887 | 2.458 4.300 4.414 4.474; 2.278 2.461 4.487 4.506 |
| VASP | supercell distorted for a carrier | pbesol | 300 eV | 66 | one point | +1 | −265.55641 | 2.214 2.401 3.592 3.811 |
| VASP | supercell distorted for a carrier | pbesol | 300 eV | 66 | one point | +1 | −265.59477 | 2.215 2.404 3.637 3.813 |
| VASP | supercell distorted for a carrier | pbesol | 300 eV | 66 | one point | +1 | −265.61289 | 2.225 2.417 3.771 3.991 |
| VASP | supercell distorted for a carrier | pbesol | 300 eV | 66 | one point | +1 | −265.58764 | 2.247 2.413 3.658 3.979 |
| VASP | supercell distorted for a carrier | r2scan+rvv10 | 330 eV | 66 | one point | +1 | −1518.65627 | 2.267 2.470 3.840 4.041 |
| VASP | supercell distorted for a carrier | r2scan+rvv10 | 330 eV | 66 | one point | +1 | −1518.68329 | 2.294 2.498 4.010 4.252 |
| VASP | supercell | pbesol | 300 eV | 66 | one point | +1 | −265.83598 | 2.217 2.388 4.048 4.074 |
| VASP | supercell | pbesol | 300 eV | 66 | one point | +1 | −265.83606 | 2.220 2.390 4.049 4.072 |
| VASP | supercell | hse06 | 330 eV | 66 | one point | +1 | −302.44034 | 2.022 2.216 4.713 4.739 |
| VASP | supercell | hse06 | 330 eV | 66 | one point |  | −292.92343 | 2.077 2.303 4.913 4.933 |
| VASP | supercell | hse06 | 330 eV | 66 | one point |  | −297.97929 | 2.219 4.286 4.713 4.851; 2.047 2.222 4.763 4.857 |
| VASP | supercell | hse06 | 330 eV | 66 | one point |  | −298.06490 | 2.206 3.952 4.832 4.872; 2.030 2.208 4.834 4.874 |
